# Phonons of Sc2SbH3 in DFT: Sc5Sb2H21

Calculated with VASP (r²SCAN+rVV10) and phonopy.

## The displacements

| Run | Atom | Displacement (Å) | Energy above the undisplaced cell (meV) | Restoring force over displacement (eV/Å²) | Electronic steps |
| --- | --- | --- | --- | --- | --- |
| 1 | H 1 | 0.0156 0.0000 0.0126 | 1.16 | 3.853 | 18 |
| 2 | H 1 | 0.0157 0.0000 −0.0124 | 0.65 | 3.343 | 18 |
| 3 | H 1 | 0.0000 0.0200 0.0000 | 1.47 | 6.154 | 18 |
| 4 | H 17 | 0.0156 0.0000 0.0126 | 0.33 | 2.475 | 17 |
| 5 | H 17 | 0.0157 0.0000 −0.0124 | 1.01 | 4.546 | 18 |
| 6 | H 17 | 0.0000 0.0200 0.0000 | 1.24 | 4.571 | 17 |
| 7 | H 33 | 0.0156 0.0000 0.0126 | 0.73 | 4.173 | 18 |
| 8 | H 33 | 0.0157 0.0000 −0.0124 | 0.84 | 3.077 | 18 |
| 9 | H 33 | 0.0000 0.0200 0.0000 | 1.20 | 4.035 | 18 |
| 10 | Sc 49 | 0.0156 0.0000 0.0126 | 1.87 | 8.702 | 18 |
| 11 | Sc 49 | 0.0157 0.0000 −0.0124 | 1.86 | 8.649 | 18 |
| 12 | Sc 49 | 0.0000 0.0200 0.0000 | 1.96 | 10.729 | 18 |
| 13 | Sc 65 | 0.0156 0.0000 0.0126 | 1.88 | 8.334 | 18 |
| 14 | Sc 65 | 0.0157 0.0000 −0.0124 | 1.42 | 7.610 | 18 |
| 15 | Sc 65 | 0.0000 0.0200 0.0000 | 2.62 | 12.443 | 18 |
| 16 | Sb 81 | 0.0156 0.0000 0.0126 | 1.48 | 7.848 | 18 |
| 17 | Sb 81 | 0.0157 0.0000 −0.0124 | 1.96 | 8.029 | 17 |
| 18 | Sb 81 | 0.0000 0.0200 0.0000 | 1.25 | 6.405 | 14 |
| 19 | H 1 | −0.0156 0.0000 −0.0126 | 0.69 | 3.750 | 16 |
| 20 | H 1 | −0.0157 0.0000 0.0124 | 1.02 | 3.391 | 18 |
| 21 | H 1 | 0.0000 −0.0200 0.0000 | 1.35 | 6.325 | 18 |
| 22 | H 17 | −0.0156 0.0000 −0.0126 | 0.98 | 2.449 | 17 |
| 23 | H 17 | −0.0157 0.0000 0.0124 | 1.13 | 4.518 | 17 |
| 24 | H 17 | 0.0000 −0.0200 0.0000 | 0.96 | 4.800 | 18 |
| 25 | H 33 | −0.0156 0.0000 −0.0126 | 1.29 | 4.314 | 18 |
| 26 | H 33 | −0.0157 0.0000 0.0124 | 0.73 | 3.157 | 15 |
| 27 | H 33 | 0.0000 −0.0200 0.0000 | 0.71 | 3.935 | 18 |
| 28 | Sc 49 | −0.0156 0.0000 −0.0126 | 1.93 | 8.692 | 15 |
| 29 | Sc 49 | −0.0157 0.0000 0.0124 | 1.94 | 8.747 | 18 |
| 30 | Sc 49 | 0.0000 −0.0200 0.0000 | 2.65 | 10.675 | 17 |
| 31 | Sc 65 | −0.0156 0.0000 −0.0126 | 1.84 | 8.614 | 16 |
| 32 | Sc 65 | −0.0157 0.0000 0.0124 | 1.91 | 7.416 | 16 |
| 33 | Sc 65 | 0.0000 −0.0200 0.0000 | 2.64 | 12.314 | 18 |
| 34 | Sb 81 | −0.0156 0.0000 −0.0126 | 1.97 | 7.817 | 18 |
| 35 | Sb 81 | −0.0157 0.0000 0.0124 | 1.61 | 8.186 | 18 |
| 36 | Sb 81 | 0.0000 −0.0200 0.0000 | 1.63 | 6.375 | 16 |

## The run that the report quotes

```
DAV:  12    -0.107942610509E+04   -0.62728E-04   -0.58780E-04  8424   0.912E-02    0.803E-03
DAV:  13    -0.107942613594E+04   -0.30850E-04   -0.32334E-04  6792   0.721E-02    0.703E-03
DAV:  14    -0.107942615166E+04   -0.15718E-04   -0.18285E-04  6616   0.560E-02    0.488E-03
DAV:  15    -0.107942615940E+04   -0.77402E-05   -0.10594E-04  6552   0.448E-02    0.175E-03
DAV:  16    -0.107942616375E+04   -0.43532E-05   -0.59871E-05  6344   0.387E-02    0.120E-03
DAV:  17    -0.107942616669E+04   -0.29396E-05   -0.33893E-05  6176   0.327E-02    0.744E-04
DAV:  18    -0.107942616803E+04   -0.13364E-05   -0.18884E-05  6048   0.258E-02
   1 F= -.10794262E+04 E0= -.10794262E+04  d E =-.434929E-40
```

```
  FREE ENERGIE OF THE ION-ELECTRON SYSTEM (eV)
  ---------------------------------------------------
  free  energy   TOTEN  =     -1079.42616803 eV

  energy  without entropy=    -1079.42616803  energy(sigma->0) =    -1079.42616803
 POSITION                                       TOTAL-FORCE (eV/Angst)
 -----------------------------------------------------------------------------------
     12.73241      8.64935     -0.75316        -0.001708     -0.005272     -0.016169
      8.77446      8.64935     -0.76112        -0.001418     -0.003954     -0.016440
      4.81650      8.64935     -0.76909        -0.001393     -0.003826     -0.016529
      8.68858      8.64935      5.54662        -0.001129     -0.005007     -0.016568
      4.77356     10.40200      2.38478        -0.001599      0.003895     -0.017855
      8.81740     10.40200     -3.91500        -0.000880      0.003537     -0.015510
     12.68948     10.40200      2.40072        -0.001808      0.003993     -0.015750
      8.73152     10.40200      2.39275        -0.001340      0.003310     -0.017369
      7.01443      2.29890      3.94687         0.008436      0.053248      0.002327
     11.05827      2.29890     -2.35291         0.001784     -0.003022      0.015966
      7.10031      2.29890     -2.36088         0.001375     -0.003039      0.015863
      3.14235      2.29890     -2.36884         0.001209     -0.003178      0.016268
      7.05737      4.05155      0.79300         0.001325      0.002203      0.017360
      3.09941      4.05155      0.78503         0.001595      0.003153      0.016639
      7.14325      4.05155     -5.51475         0.001635      0.002329      0.014916
     11.01533      4.05155      0.80096         0.001035      0.003494      0.016728
      7.22427      5.80572      5.52965         0.012015     -0.009190      0.010428
     11.26811      5.80572     -0.77013         0.012285     -0.008190      0.010552
      7.31015      5.80572     -0.77809         0.012222     -0.008082      0.010615
      3.35220      5.80572     -0.78606         0.012271     -0.008152      0.010366
     12.52257     12.15617     -2.33594        -0.023433     -0.004227     -0.014033
      8.56461     12.15617     -2.34391        -0.012486     -0.006856     -0.010443
      4.60666     12.15617     -2.35187        -0.012219     -0.006518     -0.010081
      8.47874     12.15617      3.96384        -0.021899      0.010135     -0.005239
      4.56372      6.89518      0.80200        -0.012307      0.007094     -0.010476
      8.60755      6.89518     -5.49778        -0.012428      0.006769     -0.010690
     12.47963      6.89518      0.81793        -0.012329      0.006591     -0.010594
      8.52168      6.89518      0.80997        -0.012335      0.007062     -0.010483
      7.26721      0.54473      2.37578         0.011299      0.022011      0.009155
      3.30926      0.54473      2.36781         0.012101      0.009698      0.010337
      7.35309      0.54473     -3.93197         0.012382      0.008839      0.010774
     11.22517      0.54473      2.38375         0.012405      0.009269      0.010116
      6.30259     11.48117      3.31999         0.009952      0.024603      0.032338
     10.34642     11.48117     -2.97978         0.005896     -0.011064      0.013340
      6.38846     11.48117     -2.98775         0.006699     -0.011339      0.014078
     10.26054     11.48117      3.32796         0.010098     -0.011705      0.012377
     13.44426      5.13072     -0.12628        -0.006211     -0.013386     -0.013807
      9.48630      5.13072     -0.13425        -0.006617     -0.012415     -0.013558
      5.52835      5.13072     -0.14222        -0.006736     -0.012355     -0.013476
      1.57039      5.13072     -0.15018        -0.006465     -0.012283     -0.013548
      5.48541      1.21973      3.01166        -0.009291      0.029904     -0.018967
      9.52924      1.21973     -3.28812        -0.006822      0.013346     -0.014193
      5.57128      1.21973     -3.29609        -0.006565      0.013260     -0.014105
      9.44336      1.21973      3.01962        -0.007266      0.014339     -0.013816
      6.34553      7.57018      0.16612         0.006927      0.011371      0.013377
      2.38757      7.57018      0.15815         0.007051      0.010993      0.013211
     14.26144      7.57018      0.18206         0.007112      0.011154      0.013247
     10.30348      7.57018      0.17409         0.006979      0.011485      0.013477
      6.81162      3.84353      5.17720         0.002289      0.037172      0.003417
     10.85546      3.84353     -1.12258        -0.000179      0.020037      0.000129
      6.89750      3.84353     -1.13055         0.002309      0.018678     -0.000343
      2.93955      3.84353     -1.13852         0.003423      0.019975      0.000827
      4.97637      8.85737      1.15445        -0.002357     -0.016061      0.001675
      9.02020      8.85737     -5.14533        -0.004212     -0.014117      0.000141
     12.89228      8.85737      1.17039        -0.000476     -0.014244     -0.000308
      8.93433      8.85737      1.16242        -0.001903     -0.016367      0.001175
      6.85456      2.50692      2.02333         0.003294     -0.003324     -0.023749
      2.89661      2.50692      2.01536        -0.000490     -0.016742     -0.000660
      6.94044      2.50692     -4.28442         0.002718     -0.018103      0.004601
     10.81252      2.50692      2.03129         0.001147     -0.017163      0.000072
     12.93522     10.19398     -1.98349         0.011484      0.040436      0.001299
      8.97726     10.19398     -1.99145        -0.001967      0.017875     -0.000243
      5.01931     10.19398     -1.99942        -0.002983      0.017910      0.000277
      8.89139     10.19398      4.31629        -0.012572      0.028002      0.002322
      6.73699      0.41721      4.42694         0.025966     -0.247928     -0.010562
     10.78083      0.39721     -1.87284         0.008198     -0.006620     -0.015285
      6.82287      0.39721     -1.88080         0.007300     -0.001326     -0.011803
      2.86491      0.39721     -1.88877         0.002309     -0.006548     -0.015179
     13.00985      6.74766     -1.23323        -0.007272      0.003938      0.011304
      9.05190      6.74766     -1.24120        -0.007219      0.002236      0.011034
      5.09394      6.74766     -1.24917        -0.007131      0.002213      0.011350
      8.96602      6.74766      5.06655        -0.006718      0.003673      0.011956
      5.05100     12.30369      1.90471        -0.000849     -0.008342      0.028399
      9.09483     12.30369     -4.39507        -0.010859     -0.007710      0.011927
     12.96691     12.30369      1.92064        -0.003513     -0.007886      0.010522
      9.00896     12.30369      1.91268        -0.010978     -0.003070      0.019188
      6.77993      5.95324      1.27307         0.006960      0.001668     -0.011554
      2.82198      5.95324      1.26510         0.006533      0.001675     -0.011577
      6.86581      5.95324     -5.03468         0.007046      0.001622     -0.010688
     10.73789      5.95324      1.28104         0.007457      0.000905     -0.011959
      6.95285     10.87699      0.12139         0.001824      0.010411      0.016019
      2.99489     10.87699      0.11342         0.002908      0.010688      0.015396
     14.86876     10.87699      0.13733         0.002450      0.032963      0.002338
     10.91080     10.87699      0.12936         0.002191      0.011261      0.015847
      4.87809      4.52654      3.05639        -0.000463      0.009231     -0.016108
      8.92192      4.52654     -3.24339        -0.002672      0.008356     -0.016117
      4.96396      4.52654     -3.25136        -0.001224      0.008662     -0.016603
      8.83604      4.52654      3.06436        -0.003244      0.008372     -0.016075
     12.83694      1.82391     -0.08155        -0.016476      0.003722     -0.007137
      8.87898      1.82391     -0.08952        -0.001805     -0.008158     -0.015124
      4.92102      1.82391     -0.09749        -0.002210     -0.007559     -0.014552
      0.96307      1.82391     -0.10545         0.005064      0.000737     -0.012342
      6.90991      8.17436      3.27526         0.002709     -0.011211      0.015182
     10.95374      8.17436     -3.02452         0.001071     -0.011727      0.015179
      6.99579      8.17436     -3.03248         0.002180     -0.010496      0.015890
     10.86786      8.17436      3.28323         0.001542     -0.011741      0.016347
 -----------------------------------------------------------------------------------
    total drift:                               -0.000047      0.000026     -0.000069
```

## Frequencies at the wave vectors that the supercell holds, in THz

(0.250, 0.500, 0.000): 1.69 1.88 2.61 2.86 2.89 3.07 3.11 3.20 3.26 3.47 3.74 3.76 3.94 4.10 4.64 4.93 5.04 5.17 5.40 5.57 5.78 5.78 6.06 6.16 6.39 6.47 6.59 6.68 6.97 7.02 7.44 7.55 8.45 8.48 8.74 8.80 16.01 16.06 17.03 17.29 18.78 18.79 19.57 19.80 25.30 25.39 26.02 26.02 26.67 26.71 27.93 27.94 31.41 31.43 32.41 32.41 34.76 34.80 35.55 35.66 38.16 38.23 38.46 38.54 39.61 39.66 40.31 40.52 42.18 42.19 42.22 42.26

(0.500, 0.000, 0.000): 2.63 2.74 2.80 2.95 3.03 3.28 3.40 3.55 3.61 3.63 3.71 3.74 4.11 4.19 4.70 4.77 5.21 5.22 5.22 5.32 5.85 5.96 6.13 6.23 6.32 6.42 6.56 6.95 7.26 7.26 7.46 7.50 7.73 7.93 8.86 8.87 17.48 17.50 17.72 18.19 19.90 20.27 20.54 20.82 25.00 25.07 25.66 25.74 25.85 25.87 27.87 27.94 31.08 31.26 32.31 32.33 34.69 34.93 35.35 35.71 38.12 38.24 38.41 38.53 39.52 39.96 40.24 40.24 41.05 41.13 42.65 42.81

Further known sources of error: the phonons' missing dipole–dipole term.
